# Searches of neighbouring compositions: LuTiFeIrPt

DFT here is VASP in r²SCAN+rVV10. “The potential” is a learned interatomic potential.

TiFeIr, as DFT relaxed it:
P21/m; a 5.243, b 4.240, c 7.415, α 90.0, β 90.7, γ 90.0
Ti 2e 0.319 0.250 0.421
Ti 2e 0.318 0.750 0.909
Fe 2e 0.833 0.250 0.415
Fe 2e 0.994 0.750 0.269
Ir 2e 0.492 0.750 0.251
Ir 2e 0.829 0.750 0.919
Ti has 13 or 14 neighbours at 2.52–3.15 Å; Fe has 8 or 14 neighbours at 2.50–3.18 Å; Ir has 8 neighbours at 2.57–2.72 Å.

The relaxation of TiFeIr on the coarser k-mesh, printed by the script:
step   energy/eV  volume/Å³  force/(eV/Å)  pressure/GPa  cycles
   1  -338.09824    165.799        0.1584        -1.663      53
   2  -338.11432    164.582        0.0291         0.338      22
   3  -338.11521     164.76        0.0171         0.081      18
   4    -338.115    164.846        0.0071        -0.104      17

VASP's OSZICAR for TiFeIr, on the final 8×7×5 k-mesh:
       N       E                     dE             d eps       ncg     rms          rms(c)
DAV:   1     0.738977831295E+04    0.73898E+04   -0.72964E+04 49160   0.419E+03
DAV:   2     0.211069079295E+04   -0.52791E+04   -0.50247E+04 51520   0.176E+03
DAV:   3     0.796344836252E+02   -0.20311E+04   -0.19659E+04 72236   0.141E+03
DAV:   4    -0.291677444302E+03   -0.37131E+03   -0.34126E+03 72590   0.751E+02
DAV:   5    -0.385385777267E+03   -0.93708E+02   -0.78085E+02 75498   0.361E+02
DAV:   6    -0.420199172804E+03   -0.34813E+02   -0.31465E+02 77032   0.199E+02    0.156E+02
DAV:   7    -0.323327632174E+03    0.96872E+02   -0.25417E+02 73552   0.235E+02    0.110E+02
DAV:   8    -0.349996371961E+03   -0.26669E+02   -0.18908E+02 73264   0.330E+02    0.106E+02
DAV:   9    -0.332158119442E+03    0.17838E+02   -0.11575E+02 69416   0.188E+02    0.476E+01
DAV:  10    -0.333506753698E+03   -0.13486E+01   -0.49915E+01 76608   0.127E+02    0.221E+01
DAV:  11    -0.333557249740E+03   -0.50496E-01   -0.15173E+01 75560   0.766E+01    0.169E+01
DAV:  12    -0.334767315307E+03   -0.12101E+01   -0.89285E+00 76832   0.276E+01    0.149E+01
DAV:  13    -0.336282002412E+03   -0.15147E+01   -0.57687E+00 71472   0.289E+01    0.143E+01
DAV:  14    -0.337391216279E+03   -0.11092E+01   -0.95090E+00 72824   0.541E+01    0.702E+00
DAV:  15    -0.337577683772E+03   -0.18647E+00   -0.38553E+00 75944   0.242E+01    0.356E+00
DAV:  16    -0.337759975992E+03   -0.18229E+00   -0.18733E+00 75360   0.112E+01    0.310E+00
DAV:  17    -0.337913571224E+03   -0.15360E+00   -0.11610E+00 73768   0.129E+01    0.249E+00
DAV:  18    -0.337968022041E+03   -0.54451E-01   -0.78110E-01 75192   0.785E+00    0.187E+00
DAV:  19    -0.338014342454E+03   -0.46320E-01   -0.49481E-01 74976   0.660E+00    0.106E+00
DAV:  20    -0.338048218883E+03   -0.33876E-01   -0.34806E-01 77008   0.391E+00    0.601E-01
DAV:  21    -0.338073233657E+03   -0.25015E-01   -0.24019E-01 75008   0.433E+00    0.261E-01
DAV:  22    -0.338089654260E+03   -0.16421E-01   -0.16144E-01 74048   0.255E+00    0.253E-01
DAV:  23    -0.338100765854E+03   -0.11112E-01   -0.11081E-01 72224   0.192E+00    0.251E-01
DAV:  24    -0.338108712563E+03   -0.79467E-02   -0.79383E-02 70816   0.154E+00    0.267E-01
DAV:  25    -0.338114766866E+03   -0.60543E-02   -0.58302E-02 75384   0.136E+00    0.160E-01
DAV:  26    -0.338119240629E+03   -0.44738E-02   -0.42153E-02 60088   0.119E+00    0.129E-01
DAV:  27    -0.338122348707E+03   -0.31081E-02   -0.30678E-02 58520   0.849E-01    0.103E-01
DAV:  28    -0.338124527650E+03   -0.21789E-02   -0.21558E-02 54160   0.706E-01    0.110E-01
DAV:  29    -0.338126171462E+03   -0.16438E-02   -0.15998E-02 58400   0.554E-01    0.109E-01
DAV:  30    -0.338127405179E+03   -0.12337E-02   -0.12128E-02 72496   0.574E-01    0.783E-02
DAV:  31    -0.338128277998E+03   -0.87282E-03   -0.86885E-03 56264   0.441E-01    0.578E-02
DAV:  32    -0.338128929103E+03   -0.65111E-03   -0.63869E-03 46608   0.304E-01    0.501E-02
DAV:  33    -0.338129436840E+03   -0.50774E-03   -0.50502E-03 57504   0.317E-01    0.269E-02
DAV:  34    -0.338129803930E+03   -0.36709E-03   -0.36527E-03 51080   0.266E-01    0.283E-02
DAV:  35    -0.338130081024E+03   -0.27709E-03   -0.27216E-03 43032   0.193E-01    0.201E-02
DAV:  36    -0.338130285409E+03   -0.20439E-03   -0.20145E-03 45640   0.182E-01    0.165E-02
DAV:  37    -0.338130434338E+03   -0.14893E-03   -0.15004E-03 43216   0.145E-01    0.139E-02
DAV:  38    -0.338130547557E+03   -0.11322E-03   -0.11235E-03 40264   0.127E-01    0.108E-02
DAV:  39    -0.338130631649E+03   -0.84092E-04   -0.84785E-04 36328   0.109E-01    0.395E-03
DAV:  40    -0.338130696358E+03   -0.64709E-04   -0.64407E-04 35976   0.885E-02    0.357E-03
DAV:  41    -0.338130745305E+03   -0.48947E-04   -0.49058E-04 34512   0.762E-02    0.607E-03
DAV:  42    -0.338130782901E+03   -0.37595E-04   -0.37470E-04 33816   0.669E-02    0.783E-03
DAV:  43    -0.338130811690E+03   -0.28789E-04   -0.28664E-04 32640   0.598E-02    0.860E-03
DAV:  44    -0.338130834343E+03   -0.22653E-04   -0.22759E-04 32352   0.517E-02    0.132E-02
DAV:  45    -0.338130852567E+03   -0.18225E-04   -0.17250E-04 31944   0.525E-02    0.748E-03
DAV:  46    -0.338130865281E+03   -0.12714E-04   -0.12369E-04 31704   0.429E-02    0.728E-03
DAV:  47    -0.338130875223E+03   -0.99417E-05   -0.93062E-05 31704   0.449E-02    0.345E-03
DAV:  48    -0.338130882628E+03   -0.74054E-05   -0.70370E-05 31784   0.390E-02    0.407E-03
DAV:  49    -0.338130887782E+03   -0.51534E-05   -0.51428E-05 31680   0.396E-02    0.381E-03
DAV:  50    -0.338130891751E+03   -0.39694E-05   -0.39490E-05 31912   0.323E-02    0.355E-03
DAV:  51    -0.338130894731E+03   -0.29799E-05   -0.30155E-05 31680   0.360E-02
   1 F= -.33813089E+03 E0= -.33811882E+03  d E =-.241518E-01  mag=    10.7580

LuTiFeIr2, as DFT relaxed it:
P4mm; a 3.087, b 3.087, c 16.362, α 90.0, β 90.0, γ 90.0
Lu 1b 0.500 0.500 0.114
Lu 1b 0.500 0.500 0.889
Ti 1b 0.500 0.500 0.676
Ti 1b 0.500 0.500 0.325
Fe 1b 0.500 0.500 0.492
Fe 1a 0.000 0.000 0.414
Ir 1a 0.000 0.000 0.002
Ir 1a 0.000 0.000 0.766
Ir 1a 0.000 0.000 0.581
Ir 1a 0.000 0.000 0.235
Lu has 13 or 14 neighbours at 2.85–3.68 Å; Ti has 14 neighbours at 2.62–3.49 Å; Fe has 10 neighbours at 2.53–3.01 Å; Ir has 8 or 9 neighbours at 2.62–2.98 Å.

The relaxation of LuTiFeIr2 on the coarser k-mesh, printed by the script:
step   energy/eV  volume/Å³  force/(eV/Å)  pressure/GPa  cycles
   1  -351.51869    157.267        0.3429         -1.59      48
   2  -351.54832     156.05        0.1306        -0.003      33
   3  -351.55183    155.886        0.0386          0.12      24
   4  -351.55227    156.024        0.0137         0.043      24
   5  -351.49446    156.024        0.1461        -0.063      45
   6  -351.50251    155.756        0.0434         0.166      29
   7  -351.50524    155.892        0.0118        -0.055      25

VASP's OSZICAR for LuTiFeIr2, on the final 11×11×2 k-mesh:
       N       E                     dE             d eps       ncg     rms          rms(c)
DAV:   1     0.549708715858E+04    0.54971E+04   -0.64773E+04 29000   0.552E+03
DAV:   2     0.155421410228E+04   -0.39429E+04   -0.35993E+04 25392   0.186E+03
DAV:   3    -0.925243553404E+02   -0.16467E+04   -0.15818E+04 30984   0.106E+03
DAV:   4    -0.368622418860E+03   -0.27610E+03   -0.25469E+03 34032   0.493E+02
DAV:   5    -0.419033013270E+03   -0.50411E+02   -0.45202E+02 34944   0.179E+02
DAV:   6    -0.434628466634E+03   -0.15595E+02   -0.14299E+02 34944   0.106E+02    0.156E+02
DAV:   7    -0.362255271274E+03    0.72373E+02   -0.18738E+02 31944   0.235E+02    0.110E+02
DAV:   8    -0.385817814034E+03   -0.23563E+02   -0.15927E+02 30520   0.409E+02    0.118E+02
DAV:   9    -0.368764273628E+03    0.17054E+02   -0.13490E+02 33576   0.137E+02    0.488E+01
DAV:  10    -0.353209777838E+03    0.15554E+02   -0.56575E+01 33080   0.165E+02    0.263E+01
DAV:  11    -0.351277208265E+03    0.19326E+01   -0.26374E+01 33488   0.972E+01    0.215E+01
DAV:  12    -0.351894045927E+03   -0.61684E+00   -0.94265E+00 34240   0.417E+01    0.138E+01
DAV:  13    -0.352241414986E+03   -0.34737E+00   -0.41325E+00 32416   0.323E+01    0.121E+01
DAV:  14    -0.352208047506E+03    0.33367E-01   -0.14254E+00 32664   0.196E+01    0.803E+00
DAV:  15    -0.352364848755E+03   -0.15680E+00   -0.10497E+00 33344   0.188E+01    0.389E+00
DAV:  16    -0.352435044961E+03   -0.70196E-01   -0.49732E-01 32856   0.144E+01    0.235E+00
DAV:  17    -0.352474535923E+03   -0.39491E-01   -0.25250E-01 34120   0.634E+00    0.216E+00
DAV:  18    -0.352477981159E+03   -0.34452E-02   -0.97666E-02 32912   0.600E+00    0.128E+00
DAV:  19    -0.352472457658E+03    0.55235E-02   -0.48858E-02 32048   0.517E+00    0.665E-01
DAV:  20    -0.352473627345E+03   -0.11697E-02   -0.26815E-02 34608   0.202E+00    0.388E-01
DAV:  21    -0.352474967414E+03   -0.13401E-02   -0.11097E-02 32800   0.126E+00    0.285E-01
DAV:  22    -0.352475269507E+03   -0.30209E-03   -0.63809E-03 33776   0.861E-01    0.184E-01
DAV:  23    -0.352475282121E+03   -0.12613E-04   -0.25012E-03 31640   0.773E-01    0.993E-02
DAV:  24    -0.352475424905E+03   -0.14278E-03   -0.13453E-03 28616   0.327E-01    0.816E-02
DAV:  25    -0.352475450269E+03   -0.25364E-04   -0.69301E-04 28616   0.269E-01    0.562E-02
DAV:  26    -0.352475449069E+03    0.12001E-05   -0.34821E-04 26776   0.238E-01    0.272E-02
DAV:  27    -0.352475456609E+03   -0.75398E-05   -0.15056E-04 23584   0.106E-01    0.193E-02
DAV:  28    -0.352475456416E+03    0.19362E-06   -0.92277E-05 21272   0.875E-02    0.119E-02
DAV:  29    -0.352475455379E+03    0.10367E-05   -0.43708E-05 19520   0.632E-02    0.477E-03
DAV:  30    -0.352475455020E+03    0.35841E-06   -0.21948E-05 16384   0.417E-02
   1 F= -.35247546E+03 E0= -.35246247E+03  d E =-.259711E-01  mag=    -4.8552

Lu2Ti3FeIr2Pt2, as DFT relaxed it:
Pm; a 5.425, b 4.286, c 14.592, α 90.0, β 90.7, γ 90.0
Lu 1a 0.203 0.000 0.844
Lu 1b 0.893 0.500 0.160
Lu 1a 0.417 0.000 0.086
Lu 1b 0.681 0.500 0.917
Ti 1b 0.573 0.500 0.368
Ti 1a 0.199 0.000 0.283
Ti 1b 0.211 0.500 0.540
Ti 1a 0.885 0.000 0.456
Ti 1b 0.889 0.500 0.716
Ti 1a 0.558 0.000 0.628
Fe 1b 0.052 0.500 0.378
Fe 1b 0.724 0.500 0.545
Ir 1b 0.383 0.500 0.216
Ir 1a 0.731 0.000 0.289
Ir 1a 0.053 0.000 0.625
Ir 1a 0.712 0.000 0.786
Pt 1b 0.202 0.500 0.983
Pt 1a 0.897 0.000 0.020
Pt 1a 0.385 0.000 0.455
Pt 1b 0.378 0.500 0.712
Lu has 14 or 15 neighbours at 2.77–3.74 Å; Ti has 12 to 14 neighbours at 2.45–3.30 Å; Fe has 8 neighbours at 2.51–3.28 Å; Ir has 7 or 8 neighbours at 2.45–3.28 Å; Pt has 8 or 9 neighbours at 2.65–3.40 Å, not counting longer bonds.

The relaxation of Lu2Ti3FeIr2Pt2 on the coarser k-mesh, printed by the script:
step   energy/eV  volume/Å³  force/(eV/Å)  pressure/GPa  cycles
   1  -701.71139    339.824        0.2156        -0.428      45
   2  -701.73142    339.442        0.0523        -0.007      21
   3  -701.73269    339.332        0.0149          0.05      17

VASP's OSZICAR for Lu2Ti3FeIr2Pt2, on the final 8×6×3 k-mesh:
       N       E                     dE             d eps       ncg     rms          rms(c)
DAV:   1     0.139596556875E+05    0.13960E+05   -0.98067E+04 67096   0.549E+03
DAV:   2     0.557962906256E+04   -0.83800E+04   -0.75794E+04 51512   0.204E+03
DAV:   3     0.635966112998E+03   -0.49437E+04   -0.47470E+04 61664   0.115E+03
DAV:   4    -0.543265009112E+03   -0.11792E+04   -0.11143E+04 79144   0.674E+02
DAV:   5    -0.770864143160E+03   -0.22760E+03   -0.20618E+03 80000   0.294E+02
DAV:   6    -0.834642840124E+03   -0.63779E+02   -0.58983E+02 80000   0.161E+02    0.243E+02
DAV:   7    -0.677353869490E+03    0.15729E+03   -0.43468E+02 78824   0.138E+02    0.174E+02
DAV:   8    -0.735153896652E+03   -0.57800E+02   -0.27651E+02 76248   0.245E+02    0.116E+02
DAV:   9    -0.703106726067E+03    0.32047E+02   -0.14918E+02 75768   0.104E+02    0.622E+01
DAV:  10    -0.700695410482E+03    0.24113E+01   -0.53216E+01 71928   0.158E+02    0.377E+01
DAV:  11    -0.702550850421E+03   -0.18554E+01   -0.39633E+01 78160   0.818E+01    0.307E+01
DAV:  12    -0.701007740528E+03    0.15431E+01   -0.25566E+01 73744   0.706E+01    0.196E+01
DAV:  13    -0.700590323589E+03    0.41742E+00   -0.97098E+00 76784   0.312E+01    0.780E+00
DAV:  14    -0.700931732790E+03   -0.34141E+00   -0.37050E+00 75280   0.144E+01    0.529E+00
DAV:  15    -0.701136615443E+03   -0.20488E+00   -0.15594E+00 75800   0.888E+00    0.486E+00
DAV:  16    -0.701326938700E+03   -0.19032E+00   -0.91945E-01 78216   0.687E+00    0.451E+00
DAV:  17    -0.701515200995E+03   -0.18826E+00   -0.62704E-01 72504   0.811E+00    0.334E+00
DAV:  18    -0.701652145799E+03   -0.13694E+00   -0.66772E-01 76456   0.794E+00    0.258E+00
DAV:  19    -0.701699284834E+03   -0.47139E-01   -0.36595E-01 78600   0.488E+00    0.219E+00
DAV:  20    -0.701731742369E+03   -0.32458E-01   -0.25236E-01 76264   0.453E+00    0.176E+00
DAV:  21    -0.701743808674E+03   -0.12066E-01   -0.15879E-01 74904   0.375E+00    0.859E-01
DAV:  22    -0.701753472607E+03   -0.96639E-02   -0.90168E-02 78600   0.191E+00    0.732E-01
DAV:  23    -0.701758288894E+03   -0.48163E-02   -0.44367E-02 79800   0.113E+00    0.659E-01
DAV:  24    -0.701761356646E+03   -0.30678E-02   -0.26148E-02 70480   0.122E+00    0.610E-01
DAV:  25    -0.701764146686E+03   -0.27900E-02   -0.33071E-02 72192   0.191E+00    0.447E-01
DAV:  26    -0.701766879143E+03   -0.27325E-02   -0.18230E-02 78792   0.876E-01    0.341E-01
DAV:  27    -0.701767693525E+03   -0.81438E-03   -0.88511E-03 69832   0.521E-01    0.308E-01
DAV:  28    -0.701768202560E+03   -0.50904E-03   -0.47515E-03 63080   0.335E-01    0.284E-01
DAV:  29    -0.701768550640E+03   -0.34808E-03   -0.26621E-03 60912   0.350E-01    0.251E-01
DAV:  30    -0.701768554252E+03   -0.36123E-05   -0.52678E-03 71696   0.847E-01    0.151E-01
DAV:  31    -0.701768892786E+03   -0.33853E-03   -0.22722E-03 70640   0.312E-01    0.103E-01
DAV:  32    -0.701768997381E+03   -0.10460E-03   -0.10596E-03 54072   0.204E-01    0.896E-02
DAV:  33    -0.701769076439E+03   -0.79057E-04   -0.51184E-04 50576   0.213E-01    0.677E-02
DAV:  34    -0.701769112081E+03   -0.35642E-04   -0.31948E-04 48624   0.161E-01    0.576E-02
DAV:  35    -0.701769141875E+03   -0.29795E-04   -0.30925E-04 53056   0.115E-01    0.269E-02
DAV:  36    -0.701769157511E+03   -0.15635E-04   -0.15127E-04 47560   0.833E-02    0.225E-02
DAV:  37    -0.701769161805E+03   -0.42947E-05   -0.89116E-05 37720   0.756E-02    0.162E-02
DAV:  38    -0.701769161286E+03    0.51915E-06   -0.56934E-05 35080   0.632E-02
   1 F= -.70176916E+03 E0= -.70174556E+03  d E =-.472068E-01  mag=     1.6082

Fe, as DFT relaxed it:
Im-3m; a 2.850, b 2.850, c 2.850, α 90.0, β 90.0, γ 90.0
Fe 2a 0.000 0.000 0.000
Fe has 14 neighbours at 2.47–2.85 Å.

The relaxation of Fe on the coarser k-mesh, printed by the script:
step  energy/eV  volume/Å³  force/(eV/Å)  pressure/GPa  cycles
   1  -15.24752     11.713             0        -2.634      20
   2  -15.24821     11.474             0         1.826      14
   3  -15.24871     11.571             0        -0.074      14

VASP's OSZICAR for Fe, on the final 16×16×16 k-mesh:
       N       E                     dE             d eps       ncg     rms          rms(c)
DAV:   1     0.140776975115E+03    0.14078E+03   -0.76186E+03 22376   0.216E+03
DAV:   2    -0.134627152463E+02   -0.15424E+03   -0.14119E+03 22896   0.591E+02
DAV:   3    -0.223905811947E+02   -0.89279E+01   -0.88963E+01 20328   0.113E+02
DAV:   4    -0.225461071396E+02   -0.15553E+00   -0.15548E+00 18904   0.936E+00
DAV:   5    -0.225539789691E+02   -0.78718E-02   -0.78717E-02 19856   0.241E+00
DAV:   6    -0.225541368644E+02   -0.15790E-03   -0.15789E-03 18864   0.271E-01    0.251E+01
DAV:   7    -0.148514149256E+02    0.77027E+01   -0.32784E+00 17744   0.127E+02    0.102E+01
DAV:   8    -0.151304738594E+02   -0.27906E+00   -0.23315E-01 23848   0.972E+00    0.823E+00
DAV:   9    -0.152985659162E+02   -0.16809E+00   -0.64813E-01 24000   0.255E+01    0.602E+00
DAV:  10    -0.152392890412E+02    0.59277E-01   -0.15497E-01 24344   0.181E+01    0.109E+00
DAV:  11    -0.152486135351E+02   -0.93245E-02   -0.53455E-02 22944   0.122E+01    0.104E+00
DAV:  12    -0.152452628815E+02    0.33507E-02   -0.70425E-03 22992   0.528E+00    0.216E-01
DAV:  13    -0.152442727774E+02    0.99010E-03   -0.10792E-03 23488   0.113E+00    0.318E-01
DAV:  14    -0.152446694936E+02   -0.39672E-03   -0.17864E-04 23704   0.574E-01    0.101E-01
DAV:  15    -0.152447550533E+02   -0.85560E-04   -0.20388E-05 24224   0.295E-01    0.444E-02
DAV:  16    -0.152447636731E+02   -0.86199E-05   -0.60527E-06 21888   0.448E-02    0.123E-02
DAV:  17    -0.152447650148E+02   -0.13416E-05   -0.79200E-07 19888   0.319E-02    0.599E-03
DAV:  18    -0.152447673900E+02   -0.23752E-05   -0.13343E-06 15256   0.398E-02    0.809E-03
DAV:  19    -0.152447681068E+02   -0.71678E-06   -0.68734E-07 17504   0.550E-02    0.223E-03
DAV:  20    -0.152447680601E+02    0.46648E-07   -0.96149E-08  8848   0.596E-03
   1 F= -.15244768E+02 E0= -.15242811E+02  d E =-.391405E-02  mag=     2.6040

Lu2TiIr3, as DFT relaxed it:
P63/mmc; a 5.506, b 5.506, c 7.983, α 90.0, β 90.0, γ 120.0
Lu 4f 0.667 0.333 0.061
Ti 2a 0.000 0.000 0.000
Ir 6h 0.171 0.342 0.250
Lu has 16 neighbours at 2.92–3.32 Å; Ti has 12 neighbours at 2.58–3.22 Å; Ir has 12 neighbours at 2.58–3.14 Å.

The relaxation of Lu2TiIr3 on the coarser k-mesh, printed by the script:
step   energy/eV  volume/Å³  force/(eV/Å)  pressure/GPa  cycles
   1  -507.08893    211.379        0.1292        -1.475      19
   2  -507.10023    209.527        0.0161          0.07      29
   3  -507.10042    209.606        0.0021         0.011      20

VASP's OSZICAR for Lu2TiIr3, on the final 7×7×4 k-mesh:
       N       E                     dE             d eps       ncg     rms          rms(c)
DAV:   1    -0.510048516187E+03   -0.51005E+03   -0.13552E+01 10792   0.330E+01    0.110E+01
DAV:   2    -0.510985672660E+03   -0.93716E+00   -0.25411E+01 10520   0.301E+01    0.199E+01
DAV:   3    -0.506799942577E+03    0.41857E+01   -0.15829E+01 11392   0.363E+01    0.590E+00
DAV:   4    -0.507397994733E+03   -0.59805E+00   -0.25034E+00 10776   0.558E+00    0.820E+00
DAV:   5    -0.507265145517E+03    0.13285E+00   -0.14543E-01 11928   0.239E+00    0.664E+00
DAV:   6    -0.507153808770E+03    0.11134E+00   -0.20329E-01 10888   0.283E+00    0.512E+00
DAV:   7    -0.507144550879E+03    0.92579E-02   -0.28148E-02 11240   0.893E-01    0.429E+00
DAV:   8    -0.507133671383E+03    0.10879E-01   -0.20386E-02 11360   0.105E+00    0.336E+00
DAV:   9    -0.507125119164E+03    0.85522E-02   -0.45845E-03 10312   0.307E-01    0.301E+00
DAV:  10    -0.507112496028E+03    0.12623E-01   -0.89490E-03 10576   0.537E-01    0.224E+00
DAV:  11    -0.507108063052E+03    0.44330E-02   -0.27773E-03 11048   0.332E-01    0.206E+00
DAV:  12    -0.507107106194E+03    0.95686E-03   -0.32332E-04 11520   0.114E-01    0.202E+00
DAV:  13    -0.507107371534E+03   -0.26534E-03   -0.22447E-05  7296   0.626E-02    0.197E+00
DAV:  14    -0.507100478041E+03    0.68935E-02   -0.65371E-03 10312   0.496E-01    0.953E-01
DAV:  15    -0.507094440829E+03    0.60372E-02   -0.17779E-02 10744   0.874E-01    0.342E-01
DAV:  16    -0.507094103353E+03    0.33748E-03   -0.34612E-03 11152   0.336E-01    0.276E-01
DAV:  17    -0.507094122504E+03   -0.19151E-04   -0.19042E-04 10552   0.765E-02    0.234E-01
DAV:  18    -0.507094067605E+03    0.54899E-04   -0.18199E-05  6680   0.878E-02    0.133E-01
DAV:  19    -0.507093982965E+03    0.84640E-04   -0.30381E-04  9392   0.160E-01    0.104E-01
DAV:  20    -0.507093986422E+03   -0.34570E-05   -0.65339E-05  8824   0.453E-02    0.829E-02
DAV:  21    -0.507093989960E+03   -0.35379E-05   -0.72485E-06  4952   0.220E-02
   1 F= -.50709399E+03 E0= -.50708129E+03  d E =-.254028E-01

Ti2FeIr, as DFT relaxed it:
Fm-3m; a 6.087, b 6.087, c 6.087, α 90.0, β 90.0, γ 90.0
Ti 8c 0.250 0.750 0.750
Fe 4b 0.500 0.000 0.000
Ir 4a 0.000 0.000 0.000
Ti has 14 neighbours at 2.64–3.04 Å; Fe has 8 neighbours at 2.64 Å; Ir has 8 neighbours at 2.64 Å.

The relaxation of Ti2FeIr on the coarser k-mesh, printed by the script:
step   energy/eV  volume/Å³  force/(eV/Å)  pressure/GPa  cycles
   1  -100.33315     56.562             0        -0.193      22
   2  -100.33307       56.5             0         0.172      14
   3  -100.34321       56.5             0        -0.403      22
   4  -100.34254     56.372             0         0.151      13

VASP's OSZICAR for Ti2FeIr, on the final 10×10×10 k-mesh:
       N       E                     dE             d eps       ncg     rms          rms(c)
DAV:   1     0.605866623612E+03    0.60587E+03   -0.37768E+04 14128   0.265E+03
DAV:   2    -0.999877138607E+02   -0.70585E+03   -0.66691E+03 16320   0.941E+02
DAV:   3    -0.137082548415E+03   -0.37095E+02   -0.36680E+02 15376   0.203E+02
DAV:   4    -0.137749546683E+03   -0.66700E+00   -0.66461E+00 12400   0.190E+01
DAV:   5    -0.137796827387E+03   -0.47281E-01   -0.47275E-01 14912   0.645E+00
DAV:   6    -0.137797587626E+03   -0.76024E-03   -0.76021E-03 12208   0.622E-01    0.897E+01
DAV:   7    -0.103466481898E+03    0.34331E+02   -0.36245E+01 12384   0.146E+02    0.641E+01
DAV:   8    -0.101601726483E+03    0.18648E+01   -0.37998E+01 15344   0.123E+02    0.505E+01
DAV:   9    -0.100039405862E+03    0.15623E+01   -0.81133E+00 14048   0.513E+01    0.182E+01
DAV:  10    -0.100362323190E+03   -0.32292E+00   -0.14091E+00 15184   0.124E+01    0.755E+00
DAV:  11    -0.100399689262E+03   -0.37366E-01   -0.10447E-01 14784   0.397E+00    0.443E+00
DAV:  12    -0.100330488344E+03    0.69201E-01   -0.57235E-01 14160   0.121E+01    0.226E+00
DAV:  13    -0.100337506801E+03   -0.70185E-02   -0.51848E-02 13664   0.286E+00    0.824E-01
DAV:  14    -0.100341035659E+03   -0.35289E-02   -0.64746E-03 14816   0.103E+00    0.619E-01
DAV:  15    -0.100344963656E+03   -0.39280E-02   -0.17079E-02 14272   0.184E+00    0.333E-01
DAV:  16    -0.100345827508E+03   -0.86385E-03   -0.64563E-03 14000   0.110E+00    0.201E-01
DAV:  17    -0.100345966421E+03   -0.13891E-03   -0.76572E-04 15808   0.384E-01    0.125E-01
DAV:  18    -0.100346029838E+03   -0.63417E-04   -0.91207E-05 14544   0.154E-01    0.590E-02
DAV:  19    -0.100346029694E+03    0.14414E-06   -0.75750E-05 15056   0.932E-02    0.394E-02
DAV:  20    -0.100346036839E+03   -0.71452E-05   -0.22465E-04 14144   0.182E-01    0.909E-03
DAV:  21    -0.100346039659E+03   -0.28200E-05   -0.43783E-06 10704   0.210E-02    0.689E-03
DAV:  22    -0.100346039623E+03    0.36523E-07   -0.94240E-07  6928   0.175E-02
   1 F= -.10034604E+03 E0= -.10034174E+03  d E =-.860061E-02  mag=     0.8571

The lowest states of the two searches for Lu2Ti2FeIr2Pt2, in the potential:
group  atoms  Å³/atom  meV/atom
Cm        27    16.60       0.0
Cm        27    16.63       0.2
Cm        27    16.62       0.4
Cm        27    16.60       1.3
Cm        27    16.61       1.5
Cm        27    16.62       5.1
Cm        36    17.33      14.5
P1        36    17.34      15.9
Cm        36    17.34      16.0
P1        36    17.35      16.3
Cm        36    17.35      16.4
Pm        18    17.32      17.9

The lowest of them:
Cm; a 13.499, b 4.479, c 16.285, α 90.0, β 114.5, γ 90.0
Lu 2a 0.323 0.500 0.989
Lu 2a 0.945 0.000 0.235
Lu 2a 0.155 0.000 0.987
Lu 2a 0.781 0.500 0.237
Lu 2a 0.487 0.000 0.985
Lu 2a 0.111 0.500 0.235
Ti 2a 0.062 0.000 0.471
Ti 2a 0.208 0.500 0.759
Ti 2a 0.898 0.500 0.471
Ti 2a 0.039 0.000 0.760
Ti 2a 0.228 0.500 0.465
Ti 2a 0.373 0.000 0.754
Fe 2a 0.116 0.500 0.567
Fe 2a 0.940 0.000 0.567
Fe 2a 0.322 0.500 0.655
Ir 2a 0.884 0.500 0.112
Ir 2a 0.155 0.000 0.664
Ir 2a 0.998 0.500 0.663
Ir 2a 0.092 0.500 0.861
Ir 2a 0.273 0.000 0.556
Ir 2a 0.421 0.500 0.853
Pt 2a 0.014 0.500 0.371
Pt 2a 0.258 0.000 0.861
Pt 2a 0.716 0.000 0.111
Pt 2a 0.846 0.000 0.370
Pt 2a 0.050 0.000 0.111
Pt 2a 0.175 0.000 0.361
Lu has 14 neighbours at 2.88–3.70 Å; Ti has 14 neighbours at 2.59–3.50 Å; Fe has 10 neighbours at 2.54–2.95 Å; Ir has 8 to 10 neighbours at 2.59–3.01 Å; Pt has 8 or 9 neighbours at 2.65–3.03 Å.

The lowest states of the two searches for LuTiIrPt, in the potential:
group  atoms  Å³/atom  meV/atom
Cm        40    17.50       0.0
Cm        40    17.51       1.1
P1        40    17.50       5.6
P1        40    17.53      10.4
P1        40    17.63      12.6
P1        40    17.48      13.2
P-1       24    17.70      19.0
Pm        24    17.23      23.6
P1        24    17.70      26.3
P21/m      8    17.61      30.2
Pm        24    17.17      30.3
P1        24    17.37      30.7

The lowest of them:
P1; a 5.544, b 5.544, c 23.359, α 89.7, β 89.8, γ 77.2
Lu 0.427 0.827 0.064
Lu 0.168 0.567 0.351
Lu 0.184 0.582 0.737
Lu 0.176 0.078 0.835
Lu 0.926 0.822 0.966
Lu 0.918 0.318 0.063
Lu 0.928 0.327 0.448
Lu 0.675 0.072 0.738
Lu 0.678 0.573 0.835
Lu 0.422 0.325 0.966
Ti 0.172 0.571 0.177
Ti 0.417 0.817 0.260
Ti 0.421 0.820 0.444
Ti 0.173 0.571 0.537
Ti 0.433 0.831 0.632
Ti 0.671 0.071 0.170
Ti 0.924 0.324 0.261
Ti 0.675 0.074 0.354
Ti 0.684 0.082 0.541
Ti 0.926 0.324 0.625
Ir 0.675 0.566 0.177
Ir 0.659 0.583 0.352
Ir 0.448 0.292 0.261
Ir 0.438 0.306 0.448
Ir 0.418 0.341 0.623
Ir 0.167 0.075 0.177
Ir 0.184 0.058 0.352
Ir 0.892 0.848 0.261
Ir 0.908 0.837 0.448
Ir 0.943 0.815 0.623
Pt 0.412 0.331 0.090
Pt 0.649 0.607 0.538
Pt 0.690 0.568 0.711
Pt 0.426 0.824 0.940
Pt 0.176 0.577 0.861
Pt 0.932 0.812 0.090
Pt 0.208 0.047 0.538
Pt 0.170 0.088 0.711
Pt 0.923 0.323 0.939
Pt 0.676 0.073 0.861
Lu has 14 or 15 neighbours at 2.74–3.76 Å; Ti has 12 or 14 neighbours at 2.58–3.46 Å; Ir has 8 or 9 neighbours at 2.59–3.24 Å; Pt has 7 or 9 neighbours at 2.58–3.02 Å, not counting longer bonds.

The lowest states of the two searches for Lu2Ti2FeIr3Pt2, in the potential:
group  atoms  Å³/atom  meV/atom
P1        40    16.33       0.0
P21/c     40    16.33       0.6
Cc        40    16.33       0.8
Pmc21     40    16.33       1.8
C2/c      40    16.33       1.8
Pc        40    16.31       2.3
Cm        40    16.60      37.8
Cm        40    16.60      38.0
Cm        40    16.59      39.6
P1        40    16.61      42.5
P1        40    16.61      42.8
P1        40    16.61      44.3

The lowest of them:
P1; a 4.523, b 8.994, c 16.056, α 90.0, β 90.0, γ 91.0
Lu 0.244 0.124 0.884
Lu 0.258 0.623 0.115
Lu 0.746 0.376 0.115
Lu 0.746 0.376 0.884
Lu 0.258 0.623 0.884
Lu 0.245 0.125 0.116
Lu 0.758 0.875 0.116
Lu 0.760 0.875 0.884
Ti 0.725 0.382 0.673
Ti 0.723 0.380 0.328
Ti 0.281 0.620 0.327
Ti 0.220 0.121 0.673
Ti 0.785 0.878 0.673
Ti 0.780 0.880 0.327
Ti 0.223 0.120 0.327
Ti 0.279 0.616 0.673
Fe 0.313 0.605 0.500
Fe 0.690 0.394 0.500
Fe 0.193 0.104 0.500
Fe 0.813 0.895 0.500
Ir 0.697 0.137 0.586
Ir 0.809 0.639 0.415
Ir 0.193 0.359 0.416
Ir 0.194 0.359 0.584
Ir 0.232 0.372 0.234
Ir 0.233 0.373 0.767
Ir 0.809 0.639 0.584
Ir 0.698 0.137 0.415
Ir 0.308 0.861 0.415
Ir 0.309 0.861 0.585
Ir 0.770 0.626 0.767
Ir 0.273 0.871 0.233
Pt 0.745 0.124 0.000
Pt 0.246 0.373 0.000
Pt 0.720 0.133 0.767
Pt 0.779 0.628 0.233
Pt 0.758 0.626 0.999
Pt 0.258 0.875 0.001
Pt 0.725 0.130 0.233
Pt 0.285 0.866 0.766
Lu has 14 neighbours at 2.86–3.72 Å; Ti has 12 to 14 neighbours at 2.56–3.41 Å; Fe has 11 neighbours at 2.53–2.79 Å; Ir has 9 neighbours at 2.56–3.00 Å; Pt has 8 or 9 neighbours at 2.69–3.05 Å.

The lowest states of the two searches for Lu2Ti3FeIr2Pt2, in the potential:
group  atoms  Å³/atom  meV/atom
Pm        20    16.99       0.0
Pm        20    17.03       1.8
Pm        20    17.05      13.3
Pm        20    17.07      17.0
P4mm      10    16.35      19.1
Cm        30    16.33      23.9
Pm        20    16.98      41.2
Pm        20    17.11      41.5
Cm        10    17.12      43.5
Pm        20    16.48      43.7
Pm        20    16.50      49.5
Pm        20    16.51      52.6

The lowest of them:
Pm; a 5.419, b 4.281, c 14.649, α 90.0, β 90.8, γ 90.0
Lu 1a 0.801 0.000 0.155
Lu 1b 0.104 0.500 0.841
Lu 1a 0.581 0.000 0.915
Lu 1b 0.321 0.500 0.083
Ti 1b 0.424 0.500 0.631
Ti 1a 0.796 0.000 0.718
Ti 1b 0.790 0.500 0.459
Ti 1a 0.111 0.000 0.544
Ti 1b 0.116 0.500 0.283
Ti 1a 0.447 0.000 0.373
Fe 1b 0.943 0.500 0.623
Fe 1b 0.276 0.500 0.456
Ir 1b 0.611 0.500 0.785
Ir 1a 0.267 0.000 0.712
Ir 1a 0.950 0.000 0.373
Ir 1a 0.295 0.000 0.212
Pt 1b 0.802 0.500 0.017
Pt 1a 0.101 0.000 0.980
Pt 1a 0.613 0.000 0.546
Pt 1b 0.627 0.500 0.288
Lu has 14 or 15 neighbours at 2.78–3.72 Å; Ti has 12 to 14 neighbours at 2.46–3.30 Å; Fe has 8 neighbours at 2.52–3.30 Å; Ir has 7 or 8 neighbours at 2.46–3.28 Å; Pt has 8 or 9 neighbours at 2.65–3.41 Å, not counting longer bonds.

The lowest states of the two searches for Lu2Ti3FeIr3Pt2, in the potential:
group  atoms  Å³/atom  meV/atom
Pm        22    16.33       0.0
Pm        22    16.37       1.0
Pm        22    16.38       1.1
Pm        22    16.28       1.4
Pm        22    16.29       1.8
Pm        22    16.30       2.6
Pm        22    16.27       2.8
Pm        22    16.27       2.9
Pm        22    16.38       3.1
P2/m      22    16.29       3.4
Pm        22    16.29       3.6
Pm        22    16.20       6.9

The lowest of them:
Pm; a 6.892, b 3.307, c 15.765, α 90.0, β 90.1, γ 90.0
Lu 1b 0.217 0.500 0.710
Lu 1b 0.235 0.500 0.214
Lu 1b 0.419 0.500 0.998
Lu 1b 0.033 0.500 0.506
Ti 1b 0.631 0.500 0.824
Ti 1b 0.012 0.500 0.915
Ti 1b 0.427 0.500 0.415
Ti 1b 0.822 0.500 0.331
Ti 1b 0.618 0.500 0.599
Ti 1b 0.821 0.500 0.087
Fe 1a 0.574 0.000 0.712
Fe 1a 0.748 0.000 0.962
Ir 1a 0.345 0.000 0.554
Ir 1a 0.132 0.000 0.366
Ir 1a 0.712 0.000 0.463
Ir 1a 0.886 0.000 0.212
Ir 1a 0.912 0.000 0.800
Ir 1a 0.534 0.000 0.299
Pt 1a 0.112 0.000 0.056
Pt 1a 0.537 0.000 0.129
Pt 1a 0.319 0.000 0.857
Pt 1a 0.909 0.000 0.633
Lu has 14 or 16 neighbours at 2.74–3.64 Å; Ti has 11 to 13 neighbours at 2.45–3.48 Å; Fe has 8 or 9 neighbours at 2.45–2.96 Å; Ir has 8 to 10 neighbours at 2.54–3.09 Å; Pt has 8 neighbours at 2.63–3.11 Å.

The lowest states of the two searches for LuTi2FeIr2Pt, in the potential:
group  atoms  Å³/atom  meV/atom
C2/m      14    15.69       0.0
Cmmm      14    15.85       2.1
Cm        14    15.68       3.7
Pm        28    15.70       8.9
Amm2      14    15.82      10.3
Amm2      14    15.87      10.5
P1        14    15.74      34.0
P1        14    15.70      35.5
P1        28    15.72      35.8
P1        14    15.71      36.1
P1        28    15.70      37.2
P1        14    15.66      38.1

The lowest of them:
C2/m; a 22.114, b 3.171, c 6.328, α 90.0, β 98.0, γ 90.0
Lu 4i 0.000 0.500 0.252
Ti 4i 0.343 0.000 0.679
Ti 4i 0.350 0.000 0.173
Fe 4i 0.282 0.500 0.911
Ir 4i 0.085 0.000 0.537
Ir 4i 0.415 0.500 0.954
Pt 4i 0.218 0.000 0.633
Lu has 14 neighbours at 2.90–3.43 Å; Ti has 14 neighbours at 2.61–3.43 Å; Fe has 10 neighbours at 2.50–2.91 Å; Ir has 8 or 9 neighbours at 2.65–2.93 Å; Pt has 10 neighbours at 2.61–2.91 Å.

The lowest states of the two searches for Lu2TiFeIrPt2, in the potential:
group  atoms  Å³/atom  meV/atom
P1        14    17.30       0.0
P1        14    17.57       1.0
P1        14    17.31       1.3
P1        14    17.31       3.0
P1        14    17.64       9.4
Cmc21     14    17.89      10.8
P1        14    17.37      11.7
C2/m      14    17.91      23.3
Cm        56    17.80      24.1
P1        28    17.94      24.2
Pm        28    17.88      24.3
Pm        28    17.85      26.0

The lowest of them:
P1; a 5.036, b 5.448, c 9.251, α 77.4, β 78.0, γ 89.3
Lu 0.053 0.648 0.311
Lu 0.338 0.447 0.922
Lu 0.983 0.088 0.507
Lu 0.414 0.012 0.717
Ti 0.798 0.261 0.158
Ti 0.600 0.811 0.093
Fe 0.199 0.544 0.614
Fe 0.696 0.546 0.615
Ir 0.280 0.184 0.209
Ir 0.524 0.382 0.403
Pt 0.868 0.718 0.826
Pt 0.533 0.877 0.409
Pt 0.126 0.913 0.018
Pt 0.857 0.217 0.824
Lu has 13 to 15 neighbours at 2.68–3.34 Å; Ti has 11 neighbours at 2.58–3.50 Å; Fe has 12 neighbours at 2.51–3.19 Å; Ir has 10 or 11 neighbours at 2.58–3.11 Å; Pt has 9 to 12 neighbours at 2.59–3.14 Å.

The lowest states of the two searches for LuTiFeIr2, in the potential:
group  atoms  Å³/atom  meV/atom
P4mm      10    15.73       0.0
P4mm      10    15.75      15.9
Amm2      20    15.78      33.5
Pm        30    15.79      36.0
Pm        20    15.78      37.7
Amm2      20    15.76      37.7
Pm        30    15.81      40.3
Pm        30    15.80      41.2
Pm        30    15.80      42.3
P4mm      10    15.79      42.5
Cm        30    15.76      42.7
Cm        30    15.75      48.3

The lowest of them:
P4mm; a 3.093, b 3.093, c 16.444, α 90.0, β 90.0, γ 90.0
Lu 1b 0.500 0.500 0.113
Lu 1b 0.500 0.500 0.889
Ti 1b 0.500 0.500 0.677
Ti 1b 0.500 0.500 0.323
Fe 1b 0.500 0.500 0.492
Fe 1a 0.000 0.000 0.414
Ir 1a 0.000 0.000 0.001
Ir 1a 0.000 0.000 0.768
Ir 1a 0.000 0.000 0.584
Ir 1a 0.000 0.000 0.234
Lu has 13 or 14 neighbours at 2.85–3.68 Å; Ti has 14 neighbours at 2.64–3.49 Å; Fe has 10 neighbours at 2.53–3.04 Å; Ir has 8 or 9 neighbours at 2.64–2.96 Å.

The lowest states of the two searches for LuTiFePt2, in the potential:
group  atoms  Å³/atom  meV/atom
C2        10    16.58       0.0
P1        20    16.60       0.5
P1        20    16.59       5.2
P1        20    16.65       7.4
P1        30    16.55       7.6
P1        30    16.55       8.3
P1        30    16.53       9.2
Pm        20    16.94      14.3
Pm        20    16.93      15.7
Cm        30    16.93      15.7
Cmc21     30    16.93      16.6
Cm        10    17.02      17.0

The lowest of them:
C2; a 12.670, b 5.271, c 5.091, α 90.0, β 102.7, γ 90.0
Lu 4c 0.914 0.120 0.709
Ti 4c 0.671 0.919 0.843
Fe 2b 0.000 0.617 0.500
Fe 2a 0.000 0.622 0.000
Pt 4c 0.814 0.616 0.644
Pt 4c 0.862 0.921 0.182
Lu has 16 neighbours at 2.82–3.54 Å; Ti has 12 neighbours at 2.64–3.54 Å; Fe has 12 neighbours at 2.55–3.14 Å; Pt has 9 neighbours at 2.61–3.05 Å.

The lowest states of the two searches for TiFeIr, in the potential:
group  atoms  Å³/atom  meV/atom
P21/m     12    13.82       0.0
P21/m     12    13.84       0.9
C2/m      12    13.80       3.2
C2/m      12    13.82       3.4
P3m1       6    13.88       4.6
P3m1       6    13.88       4.6
P1        24    13.89       6.6
C2/m      12    13.85       6.7
Imm2      12    13.81       7.2
P21/m     12    13.93       7.8
P21/m     12    13.93       7.8
Cm        12    13.90       8.1

The lowest of them:
P21/m; a 5.256, b 4.243, c 7.437, α 90.0, β 91.1, γ 90.0
Ti 2e 0.315 0.750 0.421
Ti 2e 0.320 0.250 0.909
Fe 2e 0.828 0.750 0.416
Fe 2e 0.992 0.250 0.268
Ir 2e 0.490 0.250 0.251
Ir 2e 0.830 0.250 0.920
Ti has 13 or 14 neighbours at 2.52–3.14 Å; Fe has 8 or 14 neighbours at 2.52–3.21 Å; Ir has 8 neighbours at 2.58–2.72 Å, not counting longer bonds.

The lowest states of the two searches for LuFePt, in the potential:
group  atoms  Å³/atom  meV/atom
P4122     12    16.77       0.0
P2/c      12    16.76       1.7
Imma       6    16.79       4.6
Imma       6    16.79       4.6
I-42d     24    16.78       4.6
P1        24    16.77       4.8
P1        24    16.77       6.6
C2/c      12    16.80       6.6
C2/c      12    16.80       6.6
P1        24    16.78       7.2
P1        24    16.78       7.9
P1        24    16.78       8.7

The lowest of them:
P4122; a 5.232, b 5.232, c 7.353, α 90.0, β 90.0, γ 90.0
Lu 4c 0.244 0.756 0.125
Fe 4b 0.728 0.500 0.250
Pt 4a 0.276 0.000 0.750
Lu has 16 neighbours at 2.96–3.25 Å; Fe has 12 neighbours at 2.50–3.15 Å; Pt has 12 neighbours at 2.60–3.15 Å.

The lowest states of the two searches for LuTiFe2IrPt, in the potential:
group  atoms  Å³/atom  meV/atom
P1        18    15.57       0.0
P1        18    15.59       2.3
P1        18    15.56       3.6
P1        18    15.59       3.9
P1        18    15.60       6.4
P1        18    15.60       6.6
P1        24    15.55       8.5
P1        24    15.54       8.8
P1        24    15.54       9.3
P1        24    15.54       9.3
P1        24    15.54       9.3
P1        24    15.55       9.4

The lowest of them:
P1; a 4.952, b 5.064, c 12.645, α 87.7, β 89.3, γ 62.2
Lu 0.347 0.317 0.677
Lu 0.656 0.669 0.319
Lu 0.326 0.330 0.415
Ti 0.015 0.972 0.770
Ti 0.004 0.997 0.000
Ti 0.669 0.657 0.073
Fe 0.513 0.484 0.884
Fe 0.839 0.827 0.546
Fe 0.661 0.169 0.191
Fe 0.337 0.326 0.039
Fe 0.160 0.170 0.192
Fe 0.013 0.484 0.885
Ir 0.695 0.649 0.717
Ir 0.159 0.671 0.190
Ir 0.512 0.984 0.886
Pt 0.837 0.326 0.543
Pt 0.337 0.827 0.544
Pt 0.980 0.003 0.365
Lu has 15 or 16 neighbours at 2.90–3.32 Å; Ti has 13 or 16 neighbours at 2.74–3.21 Å; Fe has 12 neighbours at 2.38–3.26 Å; Ir has 12 neighbours at 2.51–3.17 Å; Pt has 11 or 12 neighbours at 2.46–3.19 Å.

Further known sources of error: forms, sites, paths or phases that the search missed.
